# A search under pressure: Si3Sn2Se9O

DFT here is VASP in r²SCAN+rVV10.

P1 at 10 GPa, as DFT relaxed it:
P-1; a 3.527, b 5.837, c 28.559, α 87.8, β 86.9, γ 73.5
Si 2i 0.999 0.785 0.723
Si 2i 0.573 0.714 0.621
Si 2i 0.677 0.673 0.483
Sn 2i 0.596 0.129 0.170
Sn 2i 0.200 0.041 0.057
Se 2i 0.541 0.350 0.087
Se 2i 0.253 0.819 0.141
Se 2i 0.144 0.265 0.973
Se 2i 0.356 0.064 0.745
Se 2i 0.060 0.569 0.797
Se 2i 0.939 0.977 0.647
Se 2i 0.640 0.515 0.696
Se 2i 0.602 0.920 0.548
Se 2i 0.222 0.437 0.598
O 2i 0.208 0.608 0.486
Si has 6 Se/O at 1.79–2.47 Å; Sn has 6 Se at 2.62–2.67 Å.

VASP's OSZICAR for P1 at 10 GPa, and the stress from its OUTCAR, to which the script adds a correction for the finite basis (the Pulay stress):
       N       E                     dE             d eps       ncg     rms          rms(c)
DAV:   1    -0.553347698056E+03   -0.55335E+03   -0.84663E+01 33648   0.160E+02    0.339E+01
DAV:   2    -0.426669105575E+04   -0.37133E+04   -0.37713E+04 33480   0.692E+02    0.139E+02
DAV:   3    -0.133307934617E+03    0.41334E+04   -0.49969E+03 32416   0.903E+02    0.101E+02
DAV:   4    -0.233469456825E+03   -0.10016E+03   -0.28018E+03 33608   0.294E+02    0.554E+01
DAV:   5    -0.351473829521E+03   -0.11800E+03   -0.16289E+03 33872   0.183E+02    0.225E+01
DAV:   6    -0.410402758592E+03   -0.58929E+02   -0.60032E+02 34504   0.114E+02    0.115E+01
DAV:   7    -0.428447959016E+03   -0.18045E+02   -0.16805E+02 34368   0.512E+01    0.733E+00
DAV:   8    -0.432521039013E+03   -0.40731E+01   -0.31254E+01 33560   0.299E+01    0.623E+00
DAV:   9    -0.432519588091E+03    0.14509E-02   -0.70455E+00 32040   0.112E+01    0.525E+00
DAV:  10    -0.433013944502E+03   -0.49436E+00   -0.20281E+00 32992   0.105E+01    0.497E+00
DAV:  11    -0.431983812398E+03    0.10301E+01   -0.23803E+00 33272   0.690E+00    0.404E+00
DAV:  12    -0.431855718187E+03    0.12809E+00   -0.60168E-01 31624   0.340E+00    0.393E+00
DAV:  13    -0.431452682161E+03    0.40304E+00   -0.97290E-02 33392   0.283E+00    0.338E+00
DAV:  14    -0.430701958660E+03    0.75072E+00   -0.64988E-01 31520   0.737E+00    0.235E+00
DAV:  15    -0.430588505823E+03    0.11345E+00   -0.53819E-01 32144   0.457E+00    0.194E+00
DAV:  16    -0.430592715778E+03   -0.42100E-02   -0.17675E-01 32488   0.274E+00    0.179E+00
DAV:  17    -0.430458943071E+03    0.13377E+00   -0.98001E-02 32744   0.245E+00    0.155E+00
DAV:  18    -0.430369737494E+03    0.89206E-01   -0.42466E-02 32240   0.228E+00    0.130E+00
DAV:  19    -0.430299765832E+03    0.69972E-01   -0.56502E-02 33144   0.295E+00    0.104E+00
DAV:  20    -0.430310033904E+03   -0.10268E-01   -0.65419E-02 28904   0.834E-01    0.101E+00
DAV:  21    -0.430295141125E+03    0.14893E-01   -0.61732E-03 30712   0.127E+00    0.931E-01
DAV:  22    -0.430275028769E+03    0.20112E-01   -0.40451E-02 32464   0.296E+00    0.841E-01
DAV:  23    -0.430285852643E+03   -0.10824E-01   -0.73136E-02 34000   0.222E+00    0.972E-01
DAV:  24    -0.430291807053E+03   -0.59544E-02   -0.28868E-02 32896   0.800E-01    0.106E+00
DAV:  25    -0.430293340725E+03   -0.15337E-02   -0.51813E-03 32120   0.106E+00    0.107E+00
DAV:  26    -0.430289591261E+03    0.37495E-02   -0.49722E-03 30616   0.524E-01    0.941E-01
DAV:  27    -0.430293263664E+03   -0.36724E-02   -0.31769E-03 33088   0.625E-01    0.974E-01
DAV:  28    -0.430297345386E+03   -0.40817E-02   -0.50413E-03 31848   0.380E-01    0.104E+00
DAV:  29    -0.430294892641E+03    0.24527E-02   -0.79861E-04 32016   0.244E-01    0.996E-01
DAV:  30    -0.430291241233E+03    0.36514E-02   -0.93682E-04 32440   0.211E-01    0.901E-01
DAV:  31    -0.430284196671E+03    0.70446E-02   -0.16874E-03 32344   0.477E-01    0.753E-01
DAV:  32    -0.430279265778E+03    0.49309E-02   -0.53162E-03 32056   0.452E-01    0.589E-01
DAV:  33    -0.430277454127E+03    0.18117E-02   -0.12207E-03 33672   0.247E-01    0.541E-01
DAV:  34    -0.430275631197E+03    0.18229E-02   -0.84715E-04 30656   0.252E-01    0.482E-01
DAV:  35    -0.430273437445E+03    0.21938E-02   -0.11360E-03 31488   0.357E-01    0.390E-01
DAV:  36    -0.430269991814E+03    0.34456E-02   -0.24125E-03 31560   0.747E-01    0.236E-01
DAV:  37    -0.430268992043E+03    0.99977E-03   -0.55886E-03 32272   0.554E-01    0.992E-02
DAV:  38    -0.430269055553E+03   -0.63510E-04   -0.16128E-03 31832   0.183E-01    0.712E-02
DAV:  39    -0.430269068823E+03   -0.13270E-04   -0.12039E-04 28632   0.847E-02    0.660E-02
DAV:  40    -0.430269075653E+03   -0.68296E-05   -0.45397E-06 14904   0.310E-02
   1 F= -.43026908E+03 E0= -.43025837E+03  d E =-.214102E-01
  in kB      99.05878    99.22899    99.44539    -0.20687     0.07050    -0.39430
  external pressure =       99.24 kB  Pullay stress =        0.00 kB

P4 at 10 GPa, as DFT relaxed it:
P1; a 3.567, b 5.940, c 28.641, α 86.7, β 86.6, γ 72.8
Si 0.799 0.884 0.336
Si 0.424 0.195 0.771
Si 0.836 0.265 0.871
Si 0.036 0.403 0.965
Si 0.413 0.591 0.030
Si 0.386 0.808 0.236
Sn 0.206 0.965 0.442
Sn 0.609 0.041 0.553
Sn 0.012 0.117 0.665
Sn 0.973 0.731 0.130
Se 0.866 0.668 0.410
Se 0.154 0.161 0.357
Se 0.270 0.739 0.525
Se 0.545 0.269 0.470
Se 0.674 0.814 0.637
Se 0.948 0.344 0.582
Se 0.068 0.920 0.750
Se 0.350 0.414 0.697
Se 0.476 0.005 0.846
Se 0.773 0.464 0.796
Se 0.921 0.074 0.946
Se 0.191 0.553 0.894
Se 0.652 0.416 0.100
Se 0.964 0.927 0.047
Se 0.031 0.529 0.214
Se 0.316 0.023 0.161
Se 0.442 0.616 0.311
Se 0.743 0.073 0.260
O 0.269 0.368 0.014
O 0.657 0.626 0.981
Si has 4 or 6 Se/O at 1.63–2.55 Å; Sn has 6 Se at 2.58–2.72 Å.

VASP's OSZICAR for P4 at 10 GPa, and the stress from its OUTCAR, to which the script adds a correction for the finite basis (the Pulay stress):
       N       E                     dE             d eps       ncg     rms          rms(c)
DAV:   1    -0.431515445957E+03   -0.43152E+03   -0.70407E+00 30824   0.235E+01    0.351E+00
DAV:   2    -0.432169834719E+03   -0.65439E+00   -0.11842E+01 31800   0.254E+01    0.341E+00
DAV:   3    -0.431110573841E+03    0.10593E+01   -0.61641E+00 33216   0.199E+01    0.247E+00
DAV:   4    -0.431166214950E+03   -0.55641E-01   -0.64729E-01 33120   0.442E+00    0.184E+00
DAV:   5    -0.431191675948E+03   -0.25461E-01   -0.35205E-01 29784   0.677E+00    0.780E-01
DAV:   6    -0.431175452903E+03    0.16223E-01   -0.34787E-01 31600   0.617E+00    0.343E-01
DAV:   7    -0.431163082680E+03    0.12370E-01   -0.70826E-02 31896   0.353E+00    0.240E-01
DAV:   8    -0.431165165809E+03   -0.20831E-02   -0.24883E-02 33704   0.775E-01    0.189E-01
DAV:   9    -0.431165209583E+03   -0.43774E-04   -0.26720E-03 34536   0.362E-01    0.166E-01
DAV:  10    -0.431164967374E+03    0.24221E-03   -0.10332E-03 33200   0.292E-01    0.119E-01
DAV:  11    -0.431165028830E+03   -0.61456E-04   -0.25462E-04 27904   0.217E-01    0.354E-02
DAV:  12    -0.431164996965E+03    0.31864E-04   -0.19351E-04 30608   0.880E-02    0.177E-02
DAV:  13    -0.431165008634E+03   -0.11668E-04   -0.14794E-05 15440   0.567E-02    0.166E-02
DAV:  14    -0.431165002800E+03    0.58337E-05   -0.10436E-05 14960   0.629E-02
   1 F= -.43116500E+03 E0= -.43115624E+03  d E =-.175307E-01
  in kB      99.45052    99.97919    99.37326    -0.00265     0.11079    -0.52473
  external pressure =       99.60 kB  Pullay stress =        0.00 kB

P5 at 10 GPa, as DFT relaxed it:
P1; a 3.578, b 5.545, c 29.174, α 94.1, β 90.0, γ 90.0
Si 0.007 0.989 0.995
Si 0.510 0.073 0.318
Si 0.004 0.127 0.418
Si 0.331 0.074 0.511
Si 0.832 0.933 0.578
Si 0.507 0.938 0.895
Sn 0.507 0.027 0.101
Sn 0.008 0.036 0.212
Sn 0.503 0.875 0.678
Sn 0.006 0.905 0.790
Se 0.008 0.287 0.061
Se 0.532 0.858 0.447
Se 0.508 0.322 0.176
Se 0.507 0.739 0.026
Se 0.010 0.324 0.287
Se 0.008 0.741 0.137
Se 0.504 0.353 0.383
Se 0.508 0.775 0.252
Se 0.042 0.388 0.485
Se 0.005 0.839 0.352
Se 0.007 0.705 0.930
Se 0.021 0.168 0.642
Se 0.504 0.183 0.753
Se 0.542 0.611 0.601
Se 0.007 0.190 0.865
Se 0.004 0.604 0.716
Se 0.507 0.222 0.961
Se 0.507 0.641 0.830
O 0.566 0.143 0.558
O 0.065 0.864 0.531
Si has 4 or 6 Se/O at 1.63–2.59 Å; Sn has 6 Se at 2.59–2.73 Å.

VASP's OSZICAR for P5 at 10 GPa, and the stress from its OUTCAR, to which the script adds a correction for the finite basis (the Pulay stress):
       N       E                     dE             d eps       ncg     rms          rms(c)
DAV:   1    -0.431386040644E+03   -0.43139E+03   -0.55018E+00  7644   0.193E+01    0.360E+00
DAV:   2    -0.431333321081E+03    0.52720E-01   -0.23482E+00  6948   0.125E+01    0.289E+00
DAV:   3    -0.431294308577E+03    0.39013E-01   -0.25027E-01  7588   0.669E+00    0.204E+00
DAV:   4    -0.431339261023E+03   -0.44952E-01   -0.23316E-01  7916   0.451E+00    0.668E-01
DAV:   5    -0.431329512625E+03    0.97484E-02   -0.34788E-01  7348   0.939E+00    0.365E-01
DAV:   6    -0.431318585419E+03    0.10927E-01   -0.27307E-02  7748   0.262E+00    0.202E-01
DAV:   7    -0.431317609410E+03    0.97601E-03   -0.13322E-02  8068   0.118E+00    0.110E-01
DAV:   8    -0.431317699608E+03   -0.90198E-04   -0.85584E-03  8084   0.556E-01    0.107E-01
DAV:   9    -0.431317576988E+03    0.12262E-03   -0.96471E-04  7620   0.269E-01    0.788E-02
DAV:  10    -0.431317433574E+03    0.14341E-03   -0.10004E-04  5380   0.219E-01    0.742E-02
DAV:  11    -0.431317270538E+03    0.16304E-03   -0.33366E-04  7308   0.527E-01    0.335E-02
DAV:  12    -0.431317296679E+03   -0.26141E-04   -0.24839E-04  6636   0.262E-01    0.349E-02
DAV:  13    -0.431317306225E+03   -0.95455E-05   -0.10567E-04  5612   0.526E-02    0.374E-02
DAV:  14    -0.431317300633E+03    0.55914E-05   -0.53385E-06  3420   0.704E-02
   1 F= -.43131730E+03 E0= -.43131730E+03  d E =-.162121E-06
  in kB      99.34792    99.33047    99.73228     0.01270     0.54141    -0.15201
  external pressure =       99.47 kB  Pullay stress =        0.00 kB

SnSe2 at 10 GPa, as DFT relaxed it:
P-3m1; a 3.710, b 3.710, c 5.552, α 90.0, β 90.0, γ 120.0
Sn 1a 0.000 0.000 0.000
Se 2d 0.333 0.667 0.717
Sn has 6 Se at 2.65 Å.

VASP's OSZICAR for SnSe2 at 10 GPa, and the stress from its OUTCAR, to which the script adds a correction for the finite basis (the Pulay stress):
       N       E                     dE             d eps       ncg     rms          rms(c)
DAV:   1    -0.536564007194E+02   -0.53656E+02   -0.85225E-01  2336   0.847E+00    0.119E+00
DAV:   2    -0.536393835014E+02    0.17017E-01   -0.79147E-02  2352   0.498E+00    0.817E-01
DAV:   3    -0.536417352581E+02   -0.23518E-02   -0.11932E-02  2704   0.935E-01    0.568E-01
DAV:   4    -0.536421671564E+02   -0.43190E-03   -0.21493E-03  2240   0.874E-01    0.163E-01
DAV:   5    -0.536422585737E+02   -0.91417E-04   -0.25844E-04  2336   0.468E-01    0.430E-02
DAV:   6    -0.536422379608E+02    0.20613E-04   -0.82184E-06  2400   0.572E-02    0.837E-03
DAV:   7    -0.536422342305E+02    0.37303E-05   -0.11396E-06  2320   0.688E-03    0.281E-03
DAV:   8    -0.536422328505E+02    0.13800E-05   -0.19578E-07  1712   0.612E-03    0.841E-04
DAV:   9    -0.536422335875E+02   -0.73706E-06   -0.30861E-08  1840   0.146E-03
   1 F= -.53642234E+02 E0= -.53642234E+02  d E =-.215534E-11
  in kB      99.30851    99.30851    98.66168     0.00000     0.00000    -0.00000
  external pressure =       99.09 kB  Pullay stress =        0.00 kB

SiSe2 at 10 GPa, as DFT relaxed it:
P-3m1; a 3.393, b 3.393, c 5.540, α 90.0, β 90.0, γ 120.0
Si 1b 0.000 0.000 0.500
Se 2d 0.667 0.333 0.246
Si has 6 Se at 2.41 Å.

VASP's OSZICAR for SiSe2 at 10 GPa, and the stress from its OUTCAR, to which the script adds a correction for the finite basis (the Pulay stress):
       N       E                     dE             d eps       ncg     rms          rms(c)
DAV:   1    -0.379976231812E+02   -0.37998E+02   -0.88318E-01  2832   0.277E+00    0.129E+00
DAV:   2    -0.379635045010E+02    0.34119E-01   -0.16353E-01  2624   0.105E+00    0.887E-01
DAV:   3    -0.379644534546E+02   -0.94895E-03   -0.10347E-02  2928   0.347E-01    0.447E-01
DAV:   4    -0.379647729731E+02   -0.31952E-03   -0.11457E-03  2896   0.130E-01    0.298E-02
DAV:   5    -0.379647776538E+02   -0.46808E-05   -0.37542E-05  2848   0.229E-02    0.872E-03
DAV:   6    -0.379647795759E+02   -0.19220E-05   -0.48813E-06  2848   0.770E-03    0.354E-03
DAV:   7    -0.379647800333E+02   -0.45739E-06   -0.42605E-07  2016   0.242E-03
   1 F= -.37964780E+02 E0= -.37964780E+02  d E =-.347228E-13
  in kB      96.81057    96.81057    99.23164    -0.00000    -0.00000     0.00000
  external pressure =       97.62 kB  Pullay stress =        0.00 kB

SiO2 at 10 GPa, as DFT relaxed it:
P42/mnm; a 4.128, b 4.128, c 2.653, α 90.0, β 90.0, γ 90.0
Si 2b 0.500 0.500 0.000
O 4f 0.195 0.195 0.000
Si has 6 O at 1.75–1.78 Å.

VASP's OSZICAR for SiO2 at 10 GPa, and the stress from its OUTCAR, to which the script adds a correction for the finite basis (the Pulay stress):
       N       E                     dE             d eps       ncg     rms          rms(c)
DAV:   1    -0.581303302503E+02   -0.58130E+02   -0.76926E-01  3680   0.927E+00    0.200E+00
DAV:   2    -0.581097157722E+02    0.20614E-01   -0.60733E-02  5136   0.293E+00    0.191E+00
DAV:   3    -0.581081630108E+02    0.15528E-02   -0.10340E-02  5072   0.780E-01    0.902E-01
DAV:   4    -0.581081865225E+02   -0.23512E-04   -0.92643E-04  5216   0.443E-01    0.216E-01
DAV:   5    -0.581081545720E+02    0.31950E-04   -0.22383E-04  5128   0.119E-01    0.715E-02
DAV:   6    -0.581081629425E+02   -0.83705E-05   -0.14728E-05  4200   0.292E-02    0.109E-02
DAV:   7    -0.581081618241E+02    0.11184E-05   -0.14755E-06  2656   0.219E-02
   1 F= -.58108162E+02 E0= -.58108162E+02  d E =-.342778E-29
  in kB      96.20501    96.20501    96.44828    -0.00000     0.00000     0.00000
  external pressure =       96.29 kB  Pullay stress =        0.00 kB
